# Searches of neighbouring compositions: Cd5Bi6PbO18F6

DFT here is VASP in r²SCAN+rVV10. “The potential” is a learned interatomic potential.

CdBiO2F, as DFT relaxed it:
P21/c; a 5.632, b 7.822, c 6.963, α 90.0, β 106.3, γ 90.0
Cd 4e 0.524 0.018 0.249
Bi 4e 0.040 0.290 0.416
O 4e 0.212 0.964 0.948
O 4e 0.303 0.259 0.206
F 4e 0.765 0.438 0.077
Cd has 6 O/F at 2.23–2.37 Å; Bi has 4 O at 2.14–2.37 Å.

The relaxation of CdBiO2F on the coarser k-mesh, printed by the script:
step   energy/eV  volume/Å³  force/(eV/Å)  pressure/GPa  cycles
   1  -402.25723    293.776        0.4969          1.81       8
   2   -402.3103    294.126        0.0722          0.21      13
   3  -402.31265    294.373        0.0148         0.004      13

VASP's OSZICAR for CdBiO2F, on the final 4×4×3 k-mesh:
       N       E                     dE             d eps       ncg     rms          rms(c)
DAV:   1    -0.402285094390E+03   -0.40229E+03   -0.39491E+00  6264   0.185E+01    0.181E+00
DAV:   2    -0.402312526995E+03   -0.27433E-01   -0.43469E-01  7984   0.512E+00    0.993E-01
DAV:   3    -0.402312235111E+03    0.29188E-03   -0.18921E-02  8528   0.130E+00    0.380E-01
DAV:   4    -0.402312895137E+03   -0.66003E-03   -0.42408E-03  7808   0.520E-01    0.960E-02
DAV:   5    -0.402312841626E+03    0.53511E-04   -0.52489E-04  8712   0.230E-01    0.415E-02
DAV:   6    -0.402312871506E+03   -0.29880E-04   -0.11067E-04  7216   0.689E-02    0.186E-02
DAV:   7    -0.402312876727E+03   -0.52209E-05   -0.54530E-06  3520   0.375E-02
   1 F= -.40231288E+03 E0= -.40231288E+03  d E =-.119825E-14

CdBiOF3, as DFT relaxed it:
P21/m; a 6.165, b 3.671, c 6.881, α 90.0, β 92.8, γ 90.0
Cd 2e 0.744 0.250 0.608
Bi 2e 0.224 0.250 0.904
O 2e 0.855 0.250 0.916
F 2e 0.638 0.750 0.445
F 2e 0.955 0.250 0.338
F 2e 0.477 0.250 0.164
Cd has 5 O/F at 2.19–2.36 Å; Bi has 5 O/F at 2.28–2.59 Å.

The relaxation of CdBiOF3 on the coarser k-mesh, printed by the script:
step   energy/eV  volume/Å³  force/(eV/Å)  pressure/GPa  cycles
   1  -210.84401    154.324        0.3469         1.897       8
   2  -210.86915    155.469          0.06          0.19      12
   3  -210.87015    155.541        0.0102         0.096      13

VASP's OSZICAR for CdBiOF3, on the final 6×4×4 k-mesh:
       N       E                     dE             d eps       ncg     rms          rms(c)
DAV:   1    -0.210867369380E+03   -0.21087E+03   -0.20055E+00  7856   0.173E+01    0.197E+00
DAV:   2    -0.210869628804E+03   -0.22594E-02   -0.22992E-01  9400   0.486E+00    0.559E-01
DAV:   3    -0.210869603805E+03    0.24999E-04   -0.13183E-02  9456   0.111E+00    0.305E-01
DAV:   4    -0.210869940882E+03   -0.33708E-03   -0.19686E-03  9192   0.487E-01    0.105E-01
DAV:   5    -0.210870037961E+03   -0.97079E-04   -0.34293E-04  9672   0.206E-01    0.247E-02
DAV:   6    -0.210870042330E+03   -0.43683E-05   -0.19765E-05  7048   0.678E-02    0.121E-02
DAV:   7    -0.210870046397E+03   -0.40674E-05   -0.81957E-06  5512   0.312E-02    0.512E-03
DAV:   8    -0.210870048014E+03   -0.16167E-05   -0.31240E-06  4160   0.215E-02
   1 F= -.21087005E+03 E0= -.21087005E+03  d E =-.950649E-20

Cd2BiO4F, as DFT relaxed it:
Pbam; a 6.130, b 9.544, c 3.310, α 90.0, β 90.0, γ 90.0
Cd 4h 0.960 0.324 0.500
Bi 2a 0.500 0.500 0.000
O 4g 0.168 0.189 0.000
O 4h 0.181 0.915 0.500
F 2c 0.500 0.000 0.000
Cd has 8 O/F at 2.37–2.45 Å; Bi has 6 O at 2.08–2.15 Å.

The relaxation of Cd2BiO4F on the coarser k-mesh, printed by the script:
step   energy/eV  volume/Å³  force/(eV/Å)  pressure/GPa  cycles
   1   -268.9953    190.563        0.2739         3.205       9
   2  -269.03769    193.331        0.0347         0.337      12
   3  -269.03805    193.671        0.0031        -0.035      13

VASP's OSZICAR for Cd2BiO4F, on the final 7×4×3 k-mesh:
       N       E                     dE             d eps       ncg     rms          rms(c)
DAV:   1    -0.269835632521E+03   -0.26984E+03   -0.38486E+00  6216   0.255E+01    0.687E+00
DAV:   2    -0.269223058283E+03    0.61257E+00   -0.15200E+00  6872   0.247E+01    0.355E+00
DAV:   3    -0.269038862282E+03    0.18420E+00   -0.28840E-01  6728   0.814E+00    0.106E+00
DAV:   4    -0.269048400163E+03   -0.95379E-02   -0.15882E-01  6960   0.238E+00    0.594E-01
DAV:   5    -0.269046787554E+03    0.16126E-02   -0.10063E-02  6576   0.159E+00    0.349E-01
DAV:   6    -0.269046259609E+03    0.52794E-03   -0.28153E-03  6624   0.629E-01    0.839E-02
DAV:   7    -0.269046274591E+03   -0.14982E-04   -0.59397E-04  7024   0.177E-01    0.299E-02
DAV:   8    -0.269046279982E+03   -0.53903E-05   -0.40620E-05  6104   0.418E-02    0.209E-02
DAV:   9    -0.269046285367E+03   -0.53857E-05   -0.90644E-06  3640   0.287E-02    0.194E-02
DAV:  10    -0.269046283303E+03    0.20643E-05   -0.33116E-06  3240   0.239E-02
   1 F= -.26904628E+03 E0= -.26904628E+03  d E =-.133485E-51

Cd2Bi2O6F, as DFT relaxed it:
P1; a 7.647, b 8.332, c 11.416, α 79.5, β 70.7, γ 62.8
Cd 0.860 0.635 0.116
Cd 0.407 0.587 0.126
Cd 0.886 0.354 0.887
Cd 0.117 0.850 0.853
Cd 0.881 0.093 0.601
Cd 0.395 0.099 0.621
Cd 0.911 0.843 0.368
Cd 0.096 0.372 0.381
Bi 0.628 0.865 0.866
Bi 0.396 0.353 0.858
Bi 0.617 0.620 0.627
Bi 0.134 0.590 0.610
Bi 0.638 0.346 0.375
Bi 0.387 0.875 0.353
Bi 0.659 0.099 0.110
Bi 0.130 0.131 0.122
O 0.582 0.604 0.283
O 0.786 0.897 0.977
O 0.655 0.638 0.981
O 0.326 0.416 0.462
O 0.923 0.769 0.750
O 0.584 0.310 0.218
O 0.963 0.083 0.027
O 0.574 0.312 0.987
O 0.049 0.381 0.024
O 0.683 0.430 0.762
O 0.324 0.619 0.695
O 0.167 0.361 0.726
O 0.603 0.107 0.747
O 0.729 0.400 0.512
O 0.693 0.097 0.470
O 0.368 0.074 0.958
O 0.952 0.260 0.290
O 0.465 0.837 0.759
O 0.916 0.605 0.529
O 0.531 0.831 0.504
O 0.121 0.820 0.492
O 0.726 0.882 0.236
O 0.349 0.142 0.199
O 0.197 0.877 0.213
F 0.095 0.584 0.242
F 0.213 0.643 0.993
F 0.039 0.094 0.743
F 0.175 0.136 0.503
Cd has 5 to 7 O/F at 2.13–2.68 Å; Bi has 6 or 7 O at 2.01–2.63 Å.

The relaxation of Cd2Bi2O6F on the coarser k-mesh, printed by the script:
step   energy/eV  volume/Å³  force/(eV/Å)  pressure/GPa  cycles
   1  -829.12909    600.218        0.3635         2.899       8
   2  -829.26985    608.644        0.0721         0.291      14
   3  -829.26977    610.808        0.0977        -0.126      12
   4  -829.27809    610.155        0.0286        -0.035      12

VASP's OSZICAR for Cd2Bi2O6F, on the final 4×3×2 k-mesh:
       N       E                     dE             d eps       ncg     rms          rms(c)
DAV:   1    -0.829454494213E+03   -0.82945E+03   -0.79237E+00  9752   0.173E+01    0.474E+00
DAV:   2    -0.829289294979E+03    0.16520E+00   -0.90586E-01 11640   0.656E+00    0.177E+00
DAV:   3    -0.829283114604E+03    0.61804E-02   -0.14063E-01 12136   0.236E+00    0.924E-01
DAV:   4    -0.829283395255E+03   -0.28065E-03   -0.18049E-02 11072   0.911E-01    0.563E-01
DAV:   5    -0.829283912343E+03   -0.51709E-03   -0.66317E-03 11152   0.577E-01    0.134E-01
DAV:   6    -0.829283763379E+03    0.14896E-03   -0.86715E-04 11056   0.277E-01    0.611E-02
DAV:   7    -0.829283802290E+03   -0.38911E-04   -0.31109E-04 10544   0.691E-02    0.412E-02
DAV:   8    -0.829283795591E+03    0.66997E-05   -0.19383E-05  5064   0.520E-02
   1 F= -.82928380E+03 E0= -.82928380E+03  d E =-.333948E-11

BiOF, as DFT relaxed it:
P4/nmm (origin choice 1); a 3.730, b 3.730, c 6.176, α 90.0, β 90.0, γ 90.0
Bi 2c 0.000 0.500 0.791
O 2a 0.000 0.000 0.000
F 2c 0.500 0.000 0.652
Bi has 4 O at 2.27 Å.

The relaxation of BiOF on the coarser k-mesh, printed by the script:
step   energy/eV  volume/Å³  force/(eV/Å)  pressure/GPa  cycles
   1   -144.9093     86.766        0.0468        -0.943       8
   2  -144.91194      85.93        0.0089          0.04      10

VASP's OSZICAR for BiOF, on the final 6×6×4 k-mesh:
       N       E                     dE             d eps       ncg     rms          rms(c)
DAV:   1    -0.144934100608E+03   -0.14493E+03   -0.13119E+00  3376   0.173E+01    0.124E+00
DAV:   2    -0.144911405970E+03    0.22695E-01   -0.13918E-01  4768   0.570E+00    0.537E-01
DAV:   3    -0.144911595467E+03   -0.18950E-03   -0.16815E-02  4000   0.130E+00    0.312E-01
DAV:   4    -0.144912001924E+03   -0.40646E-03   -0.34172E-03  4784   0.760E-01    0.930E-02
DAV:   5    -0.144911915683E+03    0.86241E-04   -0.45002E-04  4608   0.336E-01    0.301E-02
DAV:   6    -0.144911926877E+03   -0.11194E-04   -0.12738E-04  4688   0.116E-01    0.150E-02
DAV:   7    -0.144911930270E+03   -0.33935E-05   -0.14435E-05  4480   0.648E-02    0.361E-03
DAV:   8    -0.144911930228E+03    0.42178E-07   -0.10015E-06  2416   0.143E-02
   1 F= -.14491193E+03 E0= -.14491193E+03  d E =-.582644E-20

O, as DFT relaxed it:
C2/m; a 5.628, b 3.272, c 4.215, α 90.0, β 121.6, γ 90.0
O 4i 0.521 0.500 0.156
O–O contacts of 1.21 Å.

The relaxation of O on the coarser k-mesh, printed by the script:
step  energy/eV  volume/Å³  force/(eV/Å)  pressure/GPa  cycles
   1    -11.602     37.096        1.6861          -3.3      19
   2   -11.6032     36.359        1.6812        -3.323      12
   3   -11.6108     32.084        1.4125         -2.62      13
   4  -11.61164     31.813        1.3278         3.004      12
   5  -11.62405     36.474        0.3525        -0.935      14
   6  -11.62739     34.811        0.1658        -0.515      12
   7  -11.62689     31.366        0.0635          0.44      13
   8  -11.63092     33.064        0.2554        -0.515      13
   9  -11.63252     32.194          0.31        -0.506      11
  10  -11.63317      32.34        0.2846         0.635      12
  11  -11.63546     32.888        0.1296        -0.302      12
  12  -11.63578     32.996        0.1049        -0.259      11
  13  -11.63597     33.188        0.0408        -0.013      12
  14  -11.63599     33.132        0.0681        -0.212      12
  15  -11.63602     33.067        0.0033        -0.077      12

VASP's OSZICAR for O, on the final 13×12×9 k-mesh:
       N       E                     dE             d eps       ncg     rms          rms(c)
DAV:   1     0.924235187546E+02    0.92424E+02   -0.59968E+03 53452   0.733E+02
DAV:   2    -0.907791549631E+01   -0.10150E+03   -0.86574E+02 66642   0.289E+02
DAV:   3    -0.157691580353E+02   -0.66912E+01   -0.65895E+01 77135   0.691E+01
DAV:   4    -0.158821616989E+02   -0.11300E+00   -0.11291E+00 70098   0.115E+01
DAV:   5    -0.158847937027E+02   -0.26320E-02   -0.26316E-02 74327   0.192E+00
DAV:   6    -0.158848735420E+02   -0.79839E-04   -0.79832E-04 71868   0.349E-01    0.607E+00
DAV:   7    -0.115517171239E+02    0.43332E+01   -0.76151E-01 62070   0.124E+01    0.411E+00
DAV:   8    -0.116418191329E+02   -0.90102E-01   -0.29687E-01 72993   0.553E+00    0.193E+00
DAV:   9    -0.116138669820E+02    0.27952E-01   -0.87754E-02 82262   0.281E+00    0.983E-01
DAV:  10    -0.116348087841E+02   -0.20942E-01   -0.29323E-02 63256   0.196E+00    0.320E-01
DAV:  11    -0.116356508221E+02   -0.84204E-03   -0.21245E-03 70067   0.524E-01    0.127E-01
DAV:  12    -0.116357506184E+02   -0.99796E-04   -0.32597E-04 62289   0.226E-01    0.687E-02
DAV:  13    -0.116358714025E+02   -0.12078E-03   -0.10593E-04 60684   0.107E-01    0.123E-02
DAV:  14    -0.116358758479E+02   -0.44454E-05   -0.63748E-06 76452   0.201E-02    0.783E-03
DAV:  15    -0.116358775286E+02   -0.16807E-05   -0.58867E-06 61994   0.245E-02    0.395E-03
DAV:  16    -0.116358774535E+02    0.75158E-07   -0.82432E-07 63200   0.829E-03
   1 F= -.11635877E+02 E0= -.11635877E+02  d E =-.857000E-19  mag=     2.0000

BiO2, as DFT relaxed it:
C2/c; a 12.369, b 5.154, c 5.559, α 90.0, β 108.4, γ 90.0
Bi 4e 0.000 0.735 0.750
Bi 4c 0.250 0.250 0.000
O 8f 0.093 0.415 0.978
O 8f 0.322 0.435 0.353
Bi has 4 or 6 O at 2.08–2.31 Å.

The relaxation of BiO2 on the coarser k-mesh, printed by the script:
step   energy/eV  volume/Å³  force/(eV/Å)  pressure/GPa  cycles
   1  -291.54591    171.276        0.0569        -1.502       8
   2  -291.55101    167.857        0.0866        -0.209      11
   3  -291.55634    167.356        0.0403          0.77      11
   4  -291.56181    168.517        0.0184        -0.104      13
   5  -291.56206    168.182        0.0051         0.062      11

VASP's OSZICAR for BiO2, on the final 5×5×4 k-mesh:
       N       E                     dE             d eps       ncg     rms          rms(c)
DAV:   1    -0.291596918385E+03   -0.29160E+03   -0.16321E+00  9564   0.175E+01    0.154E+00
DAV:   2    -0.291562116602E+03    0.34802E-01   -0.22403E-01 13252   0.552E+00    0.784E-01
DAV:   3    -0.291562734850E+03   -0.61825E-03   -0.30524E-02 11578   0.143E+00    0.530E-01
DAV:   4    -0.291563279838E+03   -0.54499E-03   -0.35988E-03 11668   0.101E+00    0.177E-01
DAV:   5    -0.291563279805E+03    0.33244E-07   -0.79729E-04 13518   0.409E-01    0.572E-02
DAV:   6    -0.291563285402E+03   -0.55974E-05   -0.12185E-04 11964   0.114E-01    0.328E-02
DAV:   7    -0.291563284569E+03    0.83288E-06   -0.63253E-06  6262   0.291E-02
   1 F= -.29156328E+03 E0= -.29156328E+03  d E =-.767359E-40

Cd3Bi2O7, as DFT relaxed it:
P1; a 5.649, b 5.801, c 10.581, α 89.9, β 76.2, γ 89.9
Cd 0.213 0.195 0.000
Cd 0.789 0.694 0.001
Cd 0.466 0.315 0.583
Cd 0.533 0.816 0.418
Cd 0.043 0.318 0.413
Cd 0.956 0.816 0.588
Bi 0.627 0.241 0.206
Bi 0.373 0.739 0.795
Bi 0.152 0.754 0.216
Bi 0.848 0.252 0.784
O 0.095 0.180 0.601
O 0.905 0.682 0.399
O 0.314 0.681 0.604
O 0.686 0.182 0.397
O 0.716 0.529 0.687
O 0.284 0.031 0.313
O 0.613 0.042 0.701
O 0.386 0.544 0.300
O 0.099 0.445 0.857
O 0.904 0.950 0.142
O 0.593 0.358 0.952
O 0.409 0.858 0.048
O 0.000 0.462 0.143
O 0.999 0.957 0.856
Cd has 5 or 6 O at 2.20–2.56 Å; Bi has 5 or 6 O at 2.10–2.42 Å.

The relaxation of Cd3Bi2O7 on the coarser k-mesh, printed by the script:
step   energy/eV  volume/Å³  force/(eV/Å)  pressure/GPa  cycles
   1  -460.28042        340        0.1317        -1.127       9
   2  -460.30603    336.675        0.0302        -0.017      11

VASP's OSZICAR for Cd3Bi2O7, on the final 4×4×3 k-mesh:
       N       E                     dE             d eps       ncg     rms          rms(c)
DAV:   1    -0.460343027711E+03   -0.46034E+03   -0.48747E+00  9056   0.183E+01    0.329E+00
DAV:   2    -0.460332715327E+03    0.10312E-01   -0.42586E-01 11736   0.540E+00    0.132E+00
DAV:   3    -0.460333773405E+03   -0.10581E-02   -0.51259E-02 11456   0.171E+00    0.592E-01
DAV:   4    -0.460334513170E+03   -0.73977E-03   -0.66522E-03 11680   0.615E-01    0.177E-01
DAV:   5    -0.460334738404E+03   -0.22523E-03   -0.12890E-03 11520   0.231E-01    0.626E-02
DAV:   6    -0.460334764398E+03   -0.25994E-04   -0.15451E-04 11280   0.963E-02    0.315E-02
DAV:   7    -0.460334770690E+03   -0.62912E-05   -0.16907E-05  5904   0.372E-02
   1 F= -.46033477E+03 E0= -.46033477E+03  d E =-.629742-121

The lowest states of the two searches for Cd5Bi6PbO14F6, in the potential:
group  atoms  Å³/atom  meV/atom
P1        64    14.93       0.0
P1        64    14.94       2.3
P1        64    14.90       2.4
P1        64    14.90       2.7
P1        64    15.01       4.5
P1        64    14.91       5.1
P1        64    14.95      18.3
P1        64    14.94      19.0
P1        32    14.93      19.3
P1        32    14.72      19.8
P1        64    14.88      19.8
P1        64    14.93      20.5

The lowest of them:
P1; a 9.630, b 9.999, c 11.306, α 68.5, β 88.4, γ 71.4
Cd 0.266 0.243 0.954
Cd 0.446 0.514 0.495
Cd 0.323 0.877 0.227
Cd 0.366 0.888 0.530
Cd 0.267 0.222 0.591
Cd 0.972 0.011 0.310
Cd 0.973 0.043 0.988
Cd 0.853 0.388 0.727
Cd 0.880 0.388 0.033
Cd 0.730 0.728 0.067
Bi 0.129 0.636 0.922
Bi 0.116 0.611 0.324
Bi 0.475 0.496 0.802
Bi 0.810 0.397 0.365
Bi 0.467 0.504 0.185
Bi 0.247 0.223 0.267
Bi 0.626 0.135 0.430
Bi 0.641 0.083 0.819
Bi 0.750 0.738 0.451
Bi 0.345 0.883 0.873
Bi 0.989 0.017 0.690
Bi 0.750 0.730 0.765
Pb 0.652 0.116 0.123
Pb 0.127 0.624 0.622
O 0.846 0.165 0.405
O 0.199 0.019 0.334
O 0.320 0.644 0.298
O 0.229 0.479 0.816
O 0.130 0.318 0.096
O 0.852 0.160 0.111
O 0.506 0.265 0.958
O 0.339 0.662 0.600
O 0.212 0.471 0.522
O 0.579 0.402 0.372
O 0.555 0.254 0.229
O 0.274 0.432 0.233
O 0.274 0.978 0.678
O 0.375 0.133 0.434
O 0.592 0.835 0.862
O 0.375 0.644 0.893
O 0.701 0.525 0.839
O 0.830 0.158 0.791
O 0.623 0.826 0.588
O 0.017 0.762 0.436
O 0.902 0.613 0.663
O 0.721 0.969 0.328
O 0.734 0.966 0.022
O 0.086 0.897 0.883
O 0.068 0.770 0.725
O 0.786 0.943 0.721
O 0.755 0.479 0.169
O 0.893 0.636 0.931
F 0.221 0.023 0.032
F 0.072 0.315 0.361
F 0.819 0.689 0.259
F 0.512 0.785 0.388
F 0.499 0.255 0.605
F 0.023 0.284 0.620
F 0.670 0.494 0.571
F 0.335 0.148 0.804
F 0.414 0.084 0.175
F 0.013 0.285 0.897
F 0.062 0.863 0.184
F 0.501 0.775 0.123
Cd has 6 or 7 O/F at 2.17–2.63 Å; Bi has 3 to 6 O/F at 2.00–2.54 Å; Pb has 5 or 6 O at 2.10–2.23 Å.

The lowest states of the two searches for Cd5Bi6PbO12F6, in the potential:
group  atoms  Å³/atom  meV/atom
P-1       60    15.06       0.0
P-1       60    15.06       0.0
P1        60    15.06       0.7
P-1       60    15.05       0.8
P-1       60    15.05       0.8
P-1       60    15.03       0.9
P-1       60    15.03       0.9
P1        60    15.10       2.4
P1        60    15.10       2.4
P1        60    15.09       2.4
P1        60    15.09       2.4
P-1       60    15.05       2.5

The lowest of them:
P-1; a 7.715, b 9.772, c 12.749, α 81.1, β 80.0, γ 74.0
Cd 2i 0.669 0.439 0.082
Cd 2i 0.149 0.422 0.596
Cd 2i 0.662 0.902 0.583
Cd 2i 0.007 0.770 0.747
Cd 2i 0.490 0.752 0.267
Bi 2i 0.866 0.722 0.062
Bi 2i 0.770 0.492 0.803
Bi 2i 0.466 0.598 0.610
Bi 2i 0.568 0.846 0.858
Bi 2i 0.197 0.073 0.721
Bi 2i 0.106 0.822 0.471
Pb 2i 0.209 0.906 0.056
O 2i 0.841 0.336 0.946
O 2i 0.826 0.863 0.888
O 2i 0.486 0.032 0.710
O 2i 0.512 0.460 0.781
O 2i 0.811 0.718 0.246
O 2i 0.717 0.739 0.728
O 2i 0.531 0.608 0.425
O 2i 0.610 0.610 0.929
O 2i 0.177 0.641 0.617
O 2i 0.151 0.203 0.554
O 2i 0.102 0.077 0.907
O 2i 0.048 0.065 0.401
F 2i 0.552 0.858 0.091
F 2i 0.058 0.562 0.866
F 2i 0.846 0.480 0.580
F 2i 0.275 0.773 0.800
F 2i 0.813 0.186 0.748
F 2i 0.387 0.894 0.540
Cd has 6 O/F at 2.19–2.39 Å; Bi has 4 or 5 O/F at 2.09–2.45 Å; Pb has 6 O/F at 2.32–2.66 Å.

The lowest states of the two searches for CdBiO2F, in the potential:
group  atoms  Å³/atom  meV/atom
P21/c     20    14.69       0.0
P21/c     20    14.69       0.0
P21/c     20    15.12       3.9
P-1       10    14.57       6.7
P-1       10    14.57       6.7
C2/m      10    14.52       6.7
C2/m      10    14.52       6.7
P21/c     20    14.54       6.7
P21/c     20    14.52       6.8
P21/c     20    14.51       6.8
P21/c     20    14.51       6.8
Pnma      20    14.50       6.8

The lowest of them:
P21/c; a 5.607, b 7.876, c 6.925, α 90.0, β 106.1, γ 90.0
Cd 4e 0.525 0.517 0.751
Bi 4e 0.044 0.792 0.920
O 4e 0.214 0.466 0.449
O 4e 0.303 0.757 0.707
F 4e 0.758 0.938 0.574
Cd has 6 O/F at 2.24–2.36 Å; Bi has 4 O at 2.11–2.36 Å.

The lowest states of the two searches for CdBiO3F, in the potential:
group  atoms  Å³/atom  meV/atom
C2/m      12    14.90       0.0
P-1       12    14.89       0.0
P-1       24    14.88       0.9
C2/m      12    14.87       1.2
C2/m      12    14.87       1.2
P-1       12    14.87       1.2
C2/m      12    14.86       1.7
C2/m      12    14.87       1.7
P-1       48    14.85       7.8
Cm        24    14.96      11.5
Pc        48    15.13      15.0
Cm        24    15.46      20.3

The lowest of them:
C2/m; a 5.561, b 11.544, c 5.627, α 90.0, β 98.2, γ 90.0
Cd 4g 0.500 0.155 0.000
Bi 4h 0.500 0.339 0.500
O 4g 0.500 0.448 0.000
O 8j 0.268 0.230 0.266
F 4i 0.620 0.000 0.229
Cd has 6 O/F at 2.25–2.36 Å; Bi has 4 O at 2.12–2.27 Å; O–O contacts of 1.21 Å.

The lowest states of the two searches for CdBiOF3, in the potential:
group  atoms  Å³/atom  meV/atom
P21/m     12    12.86       0.0
Pbcm      24    14.17       2.3
P-4       24    14.17       2.8
Pmc21     12    12.95       8.0
Pmc21     12    12.95       8.0
Pna21     24    14.45       8.0
P21/m     12    13.90       8.1
P21/m     12    13.90       8.1
P2/c      24    14.12       8.4
P21/c     24    14.59      10.1
Cc        12    14.59      11.1
C2/c      24    13.99      11.7

The lowest of them:
P21/m; a 6.161, b 3.657, c 6.861, α 90.0, β 93.3, γ 90.0
Cd 2e 0.745 0.750 0.604
Bi 2e 0.223 0.750 0.907
O 2e 0.855 0.750 0.916
F 2e 0.637 0.250 0.446
F 2e 0.958 0.750 0.339
F 2e 0.474 0.750 0.162
Cd has 5 O/F at 2.21–2.36 Å; Bi has 4 O/F at 2.26–2.27 Å.

The lowest states of the two searches for CdBi2O4F2, in the potential:
group  atoms  Å³/atom  meV/atom
P-1       18    13.90       0.0
P21       18    14.28       0.1
C2        18    14.12       1.3
C2        18    14.12       1.3
Cc        18    14.09       1.6
Cc        18    14.06       2.3
P21       18    13.40       5.0
P-1       18    14.19       5.3
P-1       18    13.39       5.3
P-1       18    13.40       5.3
P1        36    13.73       6.4
Cc        18    13.79      10.9

The lowest of them:
P-1; a 5.418, b 5.721, c 8.507, α 107.9, β 91.8, γ 93.2
Cd 2i 0.769 0.592 0.659
Bi 2i 0.278 0.047 0.693
Bi 2i 0.738 0.324 0.010
O 2i 0.111 0.785 0.804
O 2i 0.597 0.004 0.844
O 2i 0.933 0.679 0.117
O 2i 0.542 0.482 0.844
F 2i 0.505 0.266 0.487
F 2i 0.997 0.269 0.521
Cd has 7 O/F at 2.23–2.64 Å; Bi has 4 or 6 O/F at 2.03–2.36 Å.

The lowest states of the two searches for Cd2Bi2O5F2, in the potential:
group  atoms  Å³/atom  meV/atom
P1        22    14.10       0.0
C2        22    14.16       1.4
P1        22    14.18       2.0
P1        22    14.09       3.3
P1        22    14.35       4.5
Pm        22    14.10       7.5
P1        22    14.09       8.2
P1        22    13.87       8.4
P1        22    14.10       8.8
P1        22    14.04      10.2
P1        22    14.16      11.2
P1        22    14.09      12.8

The lowest of them:
P1; a 6.567, b 6.759, c 7.452, α 91.9, β 107.1, γ 99.9
Cd 0.554 0.302 0.884
Cd 0.000 0.452 0.245
Cd 0.999 0.536 0.765
Cd 0.992 0.986 0.495
Bi 0.514 0.276 0.381
Bi 0.518 0.751 0.630
Bi 0.467 0.699 0.128
Bi 0.987 0.003 0.008
O 0.903 0.278 0.946
O 0.113 0.121 0.278
O 0.658 0.468 0.186
O 0.641 0.477 0.645
O 0.348 0.525 0.325
O 0.350 0.551 0.862
O 0.883 0.879 0.733
O 0.617 0.885 0.368
O 0.130 0.743 0.065
O 0.666 0.877 0.991
F 0.912 0.295 0.509
F 0.313 0.120 0.001
F 0.366 0.096 0.633
F 0.086 0.686 0.505
Cd has 6 or 7 O/F at 2.15–2.56 Å; Bi has 4 or 6 O/F at 2.01–2.54 Å.

The lowest states of the two searches for Cd2Bi2O6F, in the potential:
group  atoms  Å³/atom  meV/atom
P1        44    13.64       0.0
P1        44    13.63       4.5
P1        22    13.71       5.2
P1        22    13.77       6.7
Cc        44    13.76       6.9
Cc        44    13.76       6.9
P1        22    13.73       6.9
P1        44    13.76       8.4
P1        44    13.76       8.4
P1        44    13.76       8.7
P1        22    13.80       9.1
P1        44    13.76       9.1

The lowest of them:
P1; a 7.602, b 8.287, c 11.361, α 79.6, β 70.7, γ 62.7
Cd 0.860 0.636 0.116
Cd 0.403 0.590 0.126
Cd 0.889 0.352 0.885
Cd 0.116 0.844 0.852
Cd 0.881 0.102 0.602
Cd 0.397 0.097 0.621
Cd 0.908 0.846 0.370
Cd 0.097 0.372 0.380
Bi 0.629 0.862 0.867
Bi 0.402 0.347 0.857
Bi 0.619 0.618 0.626
Bi 0.134 0.591 0.610
Bi 0.637 0.348 0.374
Bi 0.386 0.874 0.355
Bi 0.658 0.100 0.110
Bi 0.130 0.131 0.121
O 0.583 0.605 0.283
O 0.782 0.898 0.980
O 0.654 0.637 0.980
O 0.325 0.427 0.458
O 0.926 0.758 0.756
O 0.580 0.313 0.218
O 0.961 0.083 0.030
O 0.578 0.309 0.986
O 0.048 0.379 0.025
O 0.687 0.424 0.758
O 0.326 0.620 0.692
O 0.170 0.360 0.722
O 0.609 0.101 0.748
O 0.731 0.403 0.508
O 0.688 0.102 0.470
O 0.366 0.071 0.956
O 0.951 0.258 0.289
O 0.473 0.833 0.758
O 0.915 0.606 0.531
O 0.532 0.830 0.505
O 0.117 0.823 0.496
O 0.723 0.887 0.237
O 0.347 0.146 0.196
O 0.196 0.879 0.213
F 0.090 0.586 0.244
F 0.211 0.644 0.994
F 0.043 0.089 0.745
F 0.174 0.142 0.505
Cd has 6 or 7 O/F at 2.11–2.65 Å; Bi has 4 or 6 O at 2.00–2.59 Å.

The lowest states of the two searches for CdBiPbO4F, in the potential:
group  atoms  Å³/atom  meV/atom
Pm        32    13.21       0.0
P1        16    14.60       0.5
Pm        32    13.18       2.1
Pmc21     32    13.62       4.2
P1        32    14.04       5.1
Pc        64    13.98       5.4
Pm        48    13.18       5.6
P1        32    14.69      11.3
P21       16    13.57      13.2
P1        16    14.86      13.3
P1        32    14.74      15.5
Pc        16    14.58      18.1

The lowest of them:
Pm; a 6.475, b 6.753, c 9.668, α 90.0, β 90.2, γ 90.0
Cd 1b 0.832 0.500 0.599
Cd 1b 0.718 0.500 0.949
Cd 1a 0.723 0.000 0.608
Cd 1a 0.281 0.000 0.095
Bi 1b 0.231 0.500 0.101
Bi 1b 0.356 0.500 0.468
Bi 1a 0.763 0.000 0.973
Bi 1a 0.212 0.000 0.473
Pb 2c 0.752 0.744 0.286
Pb 2c 0.247 0.747 0.789
O 1b 0.931 0.500 0.359
O 1b 0.073 0.500 0.873
O 2c 0.415 0.718 0.981
O 2c 0.591 0.728 0.482
O 2c 0.080 0.759 0.598
O 2c 0.885 0.745 0.083
O 1b 0.539 0.500 0.227
O 1b 0.412 0.500 0.693
O 1a 0.896 0.000 0.396
O 1a 0.091 0.000 0.896
O 1a 0.599 0.000 0.195
O 1a 0.409 0.000 0.706
F 2c 0.223 0.789 0.268
F 2c 0.753 0.735 0.770
Cd has 6 or 7 O/F at 2.23–2.47 Å; Bi has 3 to 6 O/F at 2.17–2.59 Å; Pb has 6 O at 2.13–2.24 Å.

The lowest states of the two searches for CdBi2PbO6F2, in the potential:
group  atoms  Å³/atom  meV/atom
P1        24    13.99       0.0
P1        24    13.95       0.4
P1        24    13.98       1.6
P1        24    13.81       1.7
P1        24    13.79       5.1
P1        24    14.05       6.0
P-1       24    13.87      17.0
P1        24    13.96      18.6
P-1       24    14.14      18.6
P1        24    13.91      19.8
P1        24    13.80      20.9
P1        24    13.96      21.1

The lowest of them:
P1; a 5.566, b 7.710, c 7.898, α 97.1, β 92.2, γ 91.8
Cd 0.709 0.873 0.182
Cd 0.292 0.114 0.830
Bi 0.236 0.682 0.360
Bi 0.726 0.362 0.155
Bi 0.223 0.634 0.849
Bi 0.240 0.178 0.330
Pb 0.790 0.302 0.632
Pb 0.760 0.821 0.658
O 0.081 0.433 0.342
O 0.414 0.686 0.597
O 0.903 0.564 0.684
O 0.571 0.324 0.409
O 0.490 0.612 0.192
O 0.920 0.799 0.419
O 0.117 0.182 0.573
O 0.066 0.876 0.822
O 0.414 0.186 0.102
O 0.916 0.118 0.201
O 0.620 0.067 0.674
O 0.379 0.933 0.332
F 0.520 0.380 0.818
F 0.569 0.831 0.910
F 0.995 0.312 0.887
F 0.011 0.679 0.104
Cd has 6 O/F at 2.17–2.39 Å; Bi has 5 or 6 O/F at 2.01–2.43 Å; Pb has 6 O/F at 2.07–2.29 Å.

The lowest states of the two searches for Cd2BiO4F, in the potential:
group  atoms  Å³/atom  meV/atom
Pbam      16    11.91       0.0
Pbam      16    11.91       0.0
C2/c      16    12.57      11.7
P1        48    13.63      20.1
P1        16    13.63      20.8
P1        48    13.62      22.0
P1        48    13.62      23.1
P1        16    14.04      23.4
Cm         8    13.46      24.2
P-1       16    13.78      28.2
P1        32    13.62      30.4
P1        32    13.70      31.0

The lowest of them:
Pbam; a 6.126, b 9.486, c 3.279, α 90.0, β 90.0, γ 90.0
Cd 4h 0.960 0.323 0.500
Bi 2a 0.500 0.500 0.000
O 4g 0.167 0.188 0.000
O 4h 0.179 0.915 0.500
F 2c 0.500 0.000 0.000
Cd has 8 O/F at 2.36–2.44 Å; Bi has 6 O at 2.06–2.13 Å.

The lowest states of the two searches for Cd4Bi2O9, in the potential:
group  atoms  Å³/atom  meV/atom
P-1       30    13.56       0.0
P1        30    13.54       2.3
P1        30    13.54       2.3
P3        30    13.45       7.2
P1        30    13.34       8.7
P1        30    13.37      10.1
P1        30    13.58      10.8
P1        30    13.58      10.8
P3c1      30    13.38      13.6
P321      30    13.55      14.1
P1        30    13.54      17.7
P1        30    13.54      23.7

The lowest of them:
P-1; a 5.618, b 8.170, c 9.904, α 69.5, β 73.8, γ 89.7
Cd 2i 0.096 0.729 0.817
Cd 2i 0.424 0.551 0.156
Cd 2i 0.922 0.790 0.170
Cd 2i 0.766 0.911 0.474
Bi 2i 0.566 0.908 0.866
Bi 2i 0.769 0.417 0.459
O 2i 0.229 0.753 0.998
O 2i 0.129 0.582 0.353
O 2i 0.306 0.340 0.090
O 2i 0.242 0.498 0.761
O 2i 0.935 0.009 0.768
O 2i 0.921 0.200 0.436
O 2i 0.387 0.332 0.553
O 2i 0.411 0.129 0.903
O 2i 0.529 0.079 0.324
Cd has 5 or 6 O at 2.16–2.58 Å; Bi has 6 O at 2.02–2.25 Å.
